# Powder patterns and thermal motion: Ba5MgZnFeAgBr18, polymorph S40

DFT here is VASP in r²SCAN+rVV10.

The nominal charges in Ba5MgZnFeAgBr18 are Ba +2, Mg +2, Zn +2, Fe +2, Ag +2 and Br -1.

Conventional cell of polymorph S40 at 300 K, from DFT's static cell and the learned potential's expansion by zero-point and thermal motion together
| Space group | a (Å) | b | c | α (°) | β | γ |
| --- | --- | --- | --- | --- | --- | --- |
| P1 | 9.429 | 9.765 | 9.815 | 79.2 | 87.2 | 88.4 |

Its highest X-ray peaks from 2θ = 3.1° to 70°, simulated for a wavelength of 1.5406 Å and lines 0.12° wide, each given by the reflection that adds the most at its top, and how far the learned potential's own cell would shift that
| h k l | d (Å) | 2θ (°) | Peak's height (highest = 100) | Shift in 2θ (°) |
| --- | --- | --- | --- | --- |
| −2 2 1 | 3.246 | 27.46 | 82 | 0.09 |
| −1 3 1 | 3.015 | 29.61 | 100 | 0.12 |
| 3 1 0 | 3.000 | 29.76 | 77 | 0.10 |
| 3 1 1 | 2.950 | 30.28 | 78 | 0.13 |
| 2 1 3 | 2.730 | 32.78 | 65 | 0.19 |
| 2 −2 2 | 2.619 | 34.21 | 72 | 0.25 |

Mean square displacements in S40 at 300 K, in the learned potential (Å²)
| Mg | Fe | Zn | Br | Ag | Ba |
| --- | --- | --- | --- | --- | --- |
| 0.0215 | 0.0296 | 0.0237 | 0.0268 | 0.0473 | 0.0233 |

Limits and warnings
Texture, absorption, anomalous scattering and diffuse scattering are left out.
The neutron pattern is the nuclei's alone, with no magnetic lines.
In S40 55% of the rms force at 600 K isn't harmonic, so its values at that temperature and above are rough.
For Ag in S40 56% of the rms force isn't harmonic at 300 K, so that element's motion is rough from there.
No separate long-range electric term is added to the phonons, so the splitting of longitudinal from transverse optical modes is missing at Γ and rough near it.
Fluorescence from Fe would raise the background at this wavelength (copper Kα₁).
